# A search for the first reaction for F1-1: NaInAgHgO2

Its self-consistent runs, the preliminary ones and those for corrections included. Energies and band edges depend on the cutoff and k-points, and different programs and functionals share no zero
| Program | Functional | Cutoff (eV) | Cell | Å³/atom | k-points | Energy (eV) | Pressure (GPa) | Largest force (eV/Å) |
| --- | --- | --- | --- | --- | --- | --- | --- | --- |
| VASP | r2scan+rvv10 (spin) | 500 | Ag6Hg2 | 18.303 | 9 | −209.60367 |  | 0.0257 |
| VASP | r2scan+rvv10 | 600 | Ag6Hg2 | 17.900 | 12 | −210.14718 | 0.044 | 0.0015 |
| VASP | r2scan+rvv10 (spin) | 500 | Ag6Hg2 | 17.900 | 24 | −209.84888 |  | 0.0393 |
| VASP | r2scan+rvv10 | 500 | Ag6Hg2 | 17.900 | 24 | −209.84888 |  | 0.0334 |
| VASP | r2scan+rvv10 | 600 | Ag6Hg2 | 17.900 | 40 | −209.99710 | 0.100 | 0.0469 |
| VASP | r2scan+rvv10 (spin) | 500 | Na1In1O2 | 12.319 | 16 | −44.80788 |  | 0.0044 |
| VASP | r2scan+rvv10 | 600 | Na1In1O2 | 12.191 | 10 | −44.80695 | 0.008 | 0.0066 |
| VASP | r2scan+rvv10 | 600 | Na1In1O2 | 12.191 | 58 | −44.80819 | 0.013 | 0.0074 |
| VASP | r2scan+rvv10 (spin) | 500 | Zn4O8 | 9.665 | 8 | −91.44643 |  | 0.0824 |
| VASP | r2scan+rvv10 | 600 | Zn4O8 | 9.568 | 6 | −91.43983 | 0.097 | 0.0053 |
| VASP | r2scan+rvv10 | 600 | Zn4O8 | 9.568 | 22 | −91.43944 | 0.232 | 0.0064 |
| VASP | r2scan+rvv10 (spin) | 500 | Zn2O2 | 11.788 | 21 | −35.15906 |  | 0.0176 |
| VASP | r2scan+rvv10 | 600 | Zn2O2 | 11.757 | 10 | −35.15202 | −0.087 | 0.0009 |
| VASP | r2scan+rvv10 | 600 | Zn2O2 | 11.757 | 48 | −35.15797 | −0.015 | 0.0007 |
| VASP | r2scan+rvv10 (spin) | 500 | Zn1O1 | 11.784 | 16 | −17.56121 |  | 0.0000 |
| VASP | r2scan+rvv10 | 600 | Zn1O1 | 11.739 | 10 | −17.55696 | −0.079 | 0.0000 |
| VASP | r2scan+rvv10 | 600 | Zn1O1 | 11.739 | 35 | −17.56191 | −0.013 | 0.0000 |
| VASP | r2scan+rvv10 (spin) | 500 | Zn4O4 | 12.324 | 12 | −70.00801 |  | 0.0196 |
| VASP | r2scan+rvv10 | 600 | Zn4O4 | 12.273 | 9 | −70.00245 | −0.028 | 0.0012 |
| VASP | r2scan+rvv10 | 600 | Zn4O4 | 12.273 | 33 | −70.00913 | −0.018 | 0.0010 |
| VASP | r2scan+rvv10 (spin) | 500 | Zn12In8O24 | 12.527 | 6 | −494.31398 |  | 0.2253 |
| VASP | r2scan+rvv10 | 600 | Zn12In8O24 | 12.439 | 4 | −494.32857 | −0.077 | 0.0067 |
| VASP | r2scan+rvv10 | 600 | Zn12In8O24 | 12.439 | 15 | −494.35315 | 0.374 | 0.0076 |
| VASP | r2scan+rvv10 (spin) | 500 | Na4Zn6O8 | 12.270 | 9 | −138.86464 |  | 0.0673 |
| VASP | r2scan+rvv10 | 600 | Na4Zn6O8 | 12.033 | 6 | −138.90054 | 0.151 | 0.0122 |
| VASP | r2scan+rvv10 | 600 | Na4Zn6O8 | 12.033 | 36 | −138.91018 | 0.139 | 0.0126 |
| VASP | r2scan+rvv10 (spin) | 500 | Ag8Hg3 | 18.449 | 12 | −296.10036 |  | 0.0938 |
| VASP | r2scan+rvv10 | 600 | Ag8Hg3 | 17.993 | 18 | −296.23884 | −0.061 | 0.0086 |
| VASP | r2scan+rvv10 (spin) | 500 | Ag8Hg3 | 17.993 | 41 | −295.89246 |  | 0.0795 |
| VASP | r2scan+rvv10 | 500 | Ag8Hg3 | 17.993 | 41 | −295.89245 |  | 0.0801 |
| VASP | r2scan+rvv10 | 600 | Ag8Hg3 | 17.993 | 69 | −296.16126 | 0.293 | 0.0738 |
| VASP | r2scan+rvv10 | 600 | Ag8Hg3 | 18.036 | 69 | −296.21781 | 0.015 | 0.0022 |
| VASP | r2scan+rvv10 (spin) | 500 | Ag4Hg1 | 18.189 | 11 | −123.69306 |  | 0.0920 |
| VASP | r2scan+rvv10 | 600 | Ag4Hg1 | 17.770 | 18 | −123.72360 | 0.009 | 0.0055 |
| VASP | r2scan+rvv10 (spin) | 500 | Ag4Hg1 | 17.770 | 42 | −123.62653 |  | 0.0154 |
| VASP | r2scan+rvv10 | 500 | Ag4Hg1 | 17.770 | 42 | −123.62653 |  | 0.0163 |
| VASP | r2scan+rvv10 | 600 | Ag4Hg1 | 17.770 | 75 | −123.74659 | −0.081 | 0.0126 |
| VASP | r2scan+rvv10 (spin) | 500 | Na8Zn8O12 | 12.648 | 6 | −208.63345 |  | 0.0709 |
| VASP | r2scan+rvv10 | 600 | Na8Zn8O12 | 12.521 | 4 | −208.62008 | −0.005 | 0.0097 |
| VASP | r2scan+rvv10 | 600 | Na8Zn8O12 | 12.521 | 15 | −208.63752 | 0.022 | 0.0095 |
| VASP | r2scan+rvv10 (spin) | 500 | Ag8Hg1 | 17.832 | 9 | −198.20646 |  | 0.0385 |
| VASP | r2scan+rvv10 | 600 | Ag8Hg1 | 17.386 | 11 | −198.83191 | 0.036 | 0.0005 |
| VASP | r2scan+rvv10 (spin) | 500 | Ag8Hg1 | 17.386 | 26 | −198.59508 |  | 0.0530 |
| VASP | r2scan+rvv10 | 500 | Ag8Hg1 | 17.386 | 26 | −198.59508 |  | 0.0502 |
| VASP | r2scan+rvv10 | 600 | Ag8Hg1 | 17.386 | 42 | −198.79033 | 0.058 | 0.0717 |
